# Searches of neighbouring compositions: K12Mg4Zn3Sn5F36

DFT here is VASP in r²SCAN+rVV10. “The potential” is a learned interatomic potential.

K4MgZnSn2F12, as DFT relaxed it:
Pmn21; a 4.210, b 5.715, c 24.346, α 90.0, β 90.0, γ 90.0
K 2a 0.000 0.266 0.817
K 2a 0.000 0.723 0.933
K 2a 0.500 0.775 0.543
K 2a 0.500 0.227 0.661
Mg 2a 0.000 0.275 0.546
Zn 2a 0.500 0.222 0.932
Sn 2a 0.000 0.739 0.676
Sn 2a 0.500 0.755 0.799
F 2a 0.500 0.474 0.991
F 2a 0.500 0.472 0.875
F 2a 0.000 0.221 0.931
F 2a 0.000 0.525 0.603
F 2a 0.500 0.966 0.988
F 2a 0.500 0.275 0.546
F 2a 0.000 0.402 0.710
F 2a 0.000 0.024 0.601
F 2a 0.500 0.698 0.650
F 2a 0.500 0.962 0.873
F 2a 0.500 0.094 0.767
F 2a 0.000 0.795 0.825
K has 10 or 12 F at 2.62–3.05 Å; Mg has 6 F at 1.95–2.11 Å; Zn has 6 F at 1.98–2.11 Å; Sn has 5 F at 2.09–2.46 Å.

The relaxation of K4MgZnSn2F12 on the coarser k-mesh, printed by the script:
step   energy/eV  volume/Å³  force/(eV/Å)  pressure/GPa  cycles
   1  -373.59715    588.122        0.4293         0.282      11
   2   -373.5882    576.437        0.4289         1.009      15
   3  -373.63177     583.23         0.055        -0.001      15
   4  -373.63306    585.863        0.0256          -0.2      16

VASP's OSZICAR for K4MgZnSn2F12, on the final 6×4×1 k-mesh:
       N       E                     dE             d eps       ncg     rms          rms(c)
DAV:   1    -0.374482968405E+03   -0.37448E+03   -0.10837E+01  9480   0.511E+01    0.621E+00
DAV:   2    -0.373667037017E+03    0.81593E+00   -0.31699E+00  9984   0.294E+01    0.175E+00
DAV:   3    -0.373682414624E+03   -0.15378E-01   -0.86932E-01  9984   0.639E+00    0.149E+00
DAV:   4    -0.373683179918E+03   -0.76529E-03   -0.12196E-01  9936   0.484E+00    0.791E-01
DAV:   5    -0.373680959715E+03    0.22202E-02   -0.23445E-02  9936   0.226E+00    0.148E-01
DAV:   6    -0.373681538286E+03   -0.57857E-03   -0.53035E-03  9952   0.615E-01    0.149E-01
DAV:   7    -0.373681592359E+03   -0.54073E-04   -0.54269E-04  8688   0.237E-01    0.169E-01
DAV:   8    -0.373681672398E+03   -0.80040E-04   -0.82159E-05  6360   0.129E-01    0.184E-01
DAV:   9    -0.373681994745E+03   -0.32235E-03   -0.41740E-04  7904   0.249E-01    0.256E-01
DAV:  10    -0.373682095042E+03   -0.10030E-03   -0.16234E-04  6576   0.185E-01    0.272E-01
DAV:  11    -0.373681876577E+03    0.21846E-03   -0.21694E-05  4368   0.136E-01    0.261E-01
DAV:  12    -0.373681833508E+03    0.43069E-04   -0.40675E-05  4872   0.625E-02    0.254E-01
DAV:  13    -0.373681803059E+03    0.30449E-04   -0.10438E-05  3936   0.555E-02    0.249E-01
DAV:  14    -0.373681709954E+03    0.93105E-04   -0.28945E-05  4712   0.595E-02    0.227E-01
DAV:  15    -0.373681666465E+03    0.43489E-04   -0.30004E-05  4512   0.496E-02    0.215E-01
DAV:  16    -0.373681644342E+03    0.22123E-04   -0.10704E-05  3960   0.447E-02    0.210E-01
DAV:  17    -0.373681597018E+03    0.47325E-04   -0.18755E-05  4304   0.531E-02    0.199E-01
DAV:  18    -0.373681524559E+03    0.72459E-04   -0.44917E-05  5000   0.554E-02    0.178E-01
DAV:  19    -0.373681492183E+03    0.32376E-04   -0.25129E-05  4232   0.413E-02    0.168E-01
DAV:  20    -0.373681436575E+03    0.55608E-04   -0.20535E-05  4128   0.555E-02    0.153E-01
DAV:  21    -0.373681323699E+03    0.11288E-03   -0.79363E-05  5392   0.822E-02    0.121E-01
DAV:  22    -0.373681313747E+03    0.99527E-05   -0.44281E-05  4664   0.458E-02
   1 F= -.37368131E+03 E0= -.37368131E+03  d E =-.332333E-17

K3MgZnSnF9, as DFT relaxed it:
P1; a 4.055, b 8.113, c 14.149, α 98.4, β 98.1, γ 90.0
K 0.964 0.365 0.684
K 0.828 0.290 0.408
K 0.099 0.434 0.958
K 0.964 0.862 0.684
K 0.829 0.796 0.409
K 0.099 0.933 0.958
Mg 0.535 0.151 0.828
Mg 0.395 0.078 0.543
Zn 0.537 0.651 0.829
Zn 0.393 0.576 0.539
Sn 0.688 0.229 0.138
Sn 0.689 0.730 0.141
F 0.466 0.114 0.687
F 0.035 0.150 0.828
F 0.535 0.397 0.828
F 0.325 0.042 0.403
F 0.896 0.079 0.547
F 0.396 0.324 0.546
F 0.606 0.188 0.973
F 0.162 0.216 0.085
F 0.662 0.467 0.087
F 0.466 0.614 0.686
F 0.036 0.651 0.828
F 0.535 0.904 0.828
F 0.322 0.540 0.397
F 0.896 0.578 0.544
F 0.396 0.832 0.546
F 0.608 0.688 0.976
F 0.163 0.717 0.087
F 0.661 0.966 0.086
K has 8 or 12 F at 2.69–2.89 Å; Mg has 6 F at 1.94–2.03 Å; Zn has 6 F at 1.96–2.07 Å; Sn has 5 F at 2.16–2.29 Å.

The relaxation of K3MgZnSnF9 on the coarser k-mesh, printed by the script:
step   energy/eV  volume/Å³  force/(eV/Å)  pressure/GPa  cycles
   1  -264.30063    457.844        0.3942         0.218      13
   2  -264.28922    448.733        0.3705         0.847      14
   3  -264.31417    455.735         0.034         0.034      14

VASP's OSZICAR for K3MgZnSnF9, on the final 6×3×2 k-mesh:
       N       E                     dE             d eps       ncg     rms          rms(c)
DAV:   1    -0.264349772528E+03   -0.26435E+03   -0.49880E+00 11520   0.246E+01    0.234E+00
DAV:   2    -0.264325281702E+03    0.24491E-01   -0.10686E+00 11720   0.106E+01    0.120E+00
DAV:   3    -0.264319929839E+03    0.53519E-02   -0.13383E-01 12256   0.404E+00    0.857E-01
DAV:   4    -0.264314695511E+03    0.52343E-02   -0.19851E-02 12304   0.217E+00    0.292E-01
DAV:   5    -0.264310691032E+03    0.40045E-02   -0.10532E-02 12312   0.197E+00    0.160E-01
DAV:   6    -0.264310495321E+03    0.19571E-03   -0.63875E-03 12160   0.847E-01    0.103E-01
DAV:   7    -0.264309649334E+03    0.84599E-03   -0.12641E-03 11808   0.652E-01    0.384E-02
DAV:   8    -0.264309192119E+03    0.45721E-03   -0.61048E-04 11984   0.418E-01    0.308E-02
DAV:   9    -0.264309206963E+03   -0.14844E-04   -0.59162E-04 11488   0.260E-01    0.231E-02
DAV:  10    -0.264309217232E+03   -0.10269E-04   -0.12885E-04  9848   0.124E-01    0.143E-02
DAV:  11    -0.264309210209E+03    0.70231E-05   -0.12888E-05  5856   0.121E-01
   1 F= -.26430921E+03 E0= -.26430921E+03  d E =-.661520E-14

K4Mg2ZnSn2F14, as DFT relaxed it:
P1; a 7.886, b 7.973, c 10.905, α 82.7, β 79.5, γ 89.9
K 0.576 0.095 0.605
K 0.881 0.937 0.346
K 0.974 0.495 0.997
K 0.871 0.430 0.368
K 0.067 0.123 0.607
K 0.383 0.937 0.350
K 0.469 0.495 0.004
K 0.380 0.429 0.370
Mg 0.670 0.712 0.187
Mg 0.675 0.213 0.176
Mg 0.170 0.712 0.189
Mg 0.173 0.215 0.180
Zn 0.764 0.297 0.798
Zn 0.265 0.297 0.797
Sn 0.924 0.940 0.947
Sn 0.547 0.642 0.663
Sn 0.411 0.966 0.951
Sn 0.055 0.667 0.628
F 0.879 0.850 0.583
F 0.628 0.173 0.364
F 0.701 0.545 0.793
F 0.673 0.464 0.183
F 0.629 0.689 0.368
F 0.800 0.327 0.611
F 0.800 0.044 0.799
F 0.677 0.964 0.173
F 0.924 0.221 0.179
F 0.513 0.832 0.782
F 0.513 0.242 0.810
F 0.924 0.710 0.179
F 0.725 0.266 0.988
F 0.724 0.746 0.999
F 0.256 0.848 0.585
F 0.126 0.178 0.366
F 0.328 0.544 0.793
F 0.171 0.466 0.185
F 0.121 0.689 0.375
F 0.332 0.317 0.611
F 0.243 0.039 0.818
F 0.180 0.965 0.175
F 0.424 0.221 0.180
F 0.007 0.766 0.808
F 0.017 0.329 0.799
F 0.421 0.708 0.186
F 0.226 0.261 0.991
F 0.231 0.749 0.001
K has 7 to 11 F at 2.57–3.08 Å; Mg has 6 F at 1.92–2.01 Å; Zn has 6 F at 1.97–2.07 Å; Sn has 3 or 4 F at 2.09–2.56 Å.

The relaxation of K4Mg2ZnSn2F14 on the coarser k-mesh, printed by the script:
step   energy/eV  volume/Å³  force/(eV/Å)  pressure/GPa  cycles
   1  -415.01008    675.449        0.3979         0.151      13
   2  -415.00181    662.029        0.4106         1.115      15
   3  -415.04492    669.976        0.0527        -0.045      13
   4  -415.04495    668.493        0.0324         0.112      14

VASP's OSZICAR for K4Mg2ZnSn2F14, on the final 3×3×2 k-mesh:
       N       E                     dE             d eps       ncg     rms          rms(c)
DAV:   1    -0.415614398484E+03   -0.41561E+03   -0.99201E+00  9048   0.364E+01    0.549E+00
DAV:   2    -0.415072566768E+03    0.54183E+00   -0.29688E+00  9280   0.203E+01    0.168E+00
DAV:   3    -0.415049966719E+03    0.22600E-01   -0.51541E-01  9280   0.614E+00    0.124E+00
DAV:   4    -0.415051565129E+03   -0.15984E-02   -0.92579E-02  9104   0.474E+00    0.617E-01
DAV:   5    -0.415046020457E+03    0.55447E-02   -0.28942E-02  9216   0.190E+00    0.193E-01
DAV:   6    -0.415046318676E+03   -0.29822E-03   -0.15411E-02  9280   0.878E-01    0.175E-01
DAV:   7    -0.415045794343E+03    0.52433E-03   -0.16583E-03  9160   0.537E-01    0.946E-02
DAV:   8    -0.415045210838E+03    0.58350E-03   -0.13193E-03  8168   0.718E-01    0.518E-02
DAV:   9    -0.415045039034E+03    0.17180E-03   -0.71094E-04  8800   0.295E-01    0.494E-02
DAV:  10    -0.415045103991E+03   -0.64957E-04   -0.35305E-04  7200   0.154E-01    0.269E-02
DAV:  11    -0.415045105229E+03   -0.12378E-05   -0.25090E-05  4240   0.757E-02
   1 F= -.41504511E+03 E0= -.41504511E+03  d E =-.152209E-14

KZnF3, as DFT relaxed it:
Pm-3m; a 4.032, b 4.032, c 4.032, α 90.0, β 90.0, γ 90.0
K 1a 0.000 0.000 0.000
Zn 1b 0.500 0.500 0.500
F 3c 0.000 0.500 0.500
K has 12 F at 2.85 Å; Zn has 6 F at 2.02 Å.

The relaxation of KZnF3 on the coarser k-mesh, printed by the script:
step  energy/eV  volume/Å³  force/(eV/Å)  pressure/GPa  cycles
   1  -39.42423     66.034             0        -0.708       8
   2  -39.42586     65.527             0        -0.048      12

VASP's OSZICAR for KZnF3, on the final 6×6×6 k-mesh:
       N       E                     dE             d eps       ncg     rms          rms(c)
DAV:   1    -0.394516790281E+02   -0.39452E+02   -0.63454E-01  2720   0.157E+01    0.131E+00
DAV:   2    -0.394265230730E+02    0.25156E-01   -0.10884E-01  3008   0.100E+01    0.526E-01
DAV:   3    -0.394264752244E+02    0.47849E-04   -0.34799E-03  3008   0.572E-01    0.197E-01
DAV:   4    -0.394261666797E+02    0.30854E-03   -0.12175E-04  3120   0.239E-01    0.829E-02
DAV:   5    -0.394259177452E+02    0.24893E-03   -0.46549E-05  2912   0.602E-02    0.332E-02
DAV:   6    -0.394258857866E+02    0.31959E-04   -0.16978E-06  2288   0.403E-02    0.101E-02
DAV:   7    -0.394258800665E+02    0.57200E-05   -0.79284E-07  2048   0.243E-02    0.231E-03
DAV:   8    -0.394258808728E+02   -0.80626E-06   -0.36619E-07  1712   0.983E-03
   1 F= -.39425881E+02 E0= -.39425881E+02  d E =-.277088E-17

KSn2F5, as DFT relaxed it:
P1; a 7.170, b 9.695, c 12.392, α 90.2, β 90.7, γ 90.5
K 0.495 0.001 0.494
K 0.507 0.029 0.160
K 0.014 0.003 0.660
K 0.002 0.007 0.993
K 0.007 0.979 0.326
K 0.502 0.977 0.834
Sn 0.652 0.675 0.331
Sn 0.678 0.671 0.996
Sn 0.344 0.330 0.326
Sn 0.160 0.675 0.154
Sn 0.168 0.670 0.820
Sn 0.175 0.665 0.497
Sn 0.823 0.323 0.480
Sn 0.863 0.332 0.166
Sn 0.848 0.325 0.824
Sn 0.678 0.670 0.657
Sn 0.339 0.332 0.996
Sn 0.328 0.327 0.671
F 0.915 0.295 0.988
F 0.677 0.878 0.019
F 0.643 0.882 0.320
F 0.567 0.298 0.110
F 0.674 0.275 0.327
F 0.419 0.287 0.498
F 0.332 0.121 0.326
F 0.185 0.276 0.158
F 0.225 0.720 0.328
F 0.199 0.881 0.147
F 0.176 0.873 0.505
F 0.142 0.877 0.829
F 0.066 0.281 0.602
F 0.153 0.268 0.815
F 0.001 0.714 0.659
F 0.040 0.293 0.370
F 0.896 0.723 0.213
F 0.878 0.706 0.439
F 0.856 0.124 0.167
F 0.821 0.116 0.494
F 0.826 0.117 0.814
F 0.736 0.717 0.834
F 0.685 0.878 0.651
F 0.557 0.290 0.876
F 0.508 0.715 0.485
F 0.384 0.724 0.708
F 0.396 0.724 0.936
F 0.370 0.120 0.673
F 0.330 0.123 0.989
F 0.991 0.714 0.002
K has 7 to 10 F at 2.58–3.14 Å; Sn has 3 to 5 F at 2.02–2.43 Å.

The relaxation of KSn2F5 on the coarser k-mesh, printed by the script:
step   energy/eV  volume/Å³  force/(eV/Å)  pressure/GPa  cycles
   1  -551.36807    900.487        0.0918        -0.957      13
   2   -551.4268    886.542        0.1016        -0.745      11
   3  -551.51021    864.378        0.1141        -0.153      14
   4  -551.52024    853.774        0.0924         0.275      18
   5  -551.54719    857.037        0.1322         0.078      15
   6  -551.56715    858.825        0.3192        -0.104      15
   7  -551.57701    862.879        0.2157        -0.136      17
   8  -551.59745    863.595        0.1405        -0.302      16
   9  -551.58217    857.945        0.3912         0.081      14
  10  -551.59028    854.157        0.1835         0.234      14
  11  -551.62885    856.825        0.1343         0.049      16
  12  -551.60096    855.917        0.3734           0.3      14
  13  -551.64186     858.12        0.0885         0.101      13
  14  -551.64829    860.191        0.1694         0.024      15
  15  -551.65417    860.884        0.1062             0      19
  16  -551.65809    858.964        0.1115        -0.007      19
  17  -551.65812    858.964        0.1154        -0.035      12
  18  -551.64058    875.939        0.1112        -0.409      14
  19  -551.67378    860.158        0.0421         0.006      13
  20  -551.67611    861.296        0.0328         0.016      16

VASP's OSZICAR for KSn2F5, on the final 3×3×2 k-mesh:
       N       E                     dE             d eps       ncg     rms          rms(c)
DAV:   1    -0.581498556480E+03   -0.58150E+03   -0.22020E+02 10089   0.350E+02    0.344E+01
DAV:   2    -0.551781216683E+03    0.29717E+02   -0.78505E+01 10188   0.104E+02    0.829E+00
DAV:   3    -0.551817092021E+03   -0.35875E-01   -0.21214E+01 10620   0.374E+01    0.493E+00
DAV:   4    -0.551757611169E+03    0.59481E-01   -0.34291E+00  9900   0.194E+01    0.137E+00
DAV:   5    -0.551696768504E+03    0.60843E-01   -0.46246E-01 10764   0.803E+00    0.973E-01
DAV:   6    -0.551682661367E+03    0.14107E-01   -0.13424E-01 10692   0.372E+00    0.788E-01
DAV:   7    -0.551680956819E+03    0.17045E-02   -0.45111E-02 10458   0.235E+00    0.479E-01
DAV:   8    -0.551677087419E+03    0.38694E-02   -0.12681E-02 10800   0.121E+00    0.165E-01
DAV:   9    -0.551677260464E+03   -0.17304E-03   -0.85232E-03 10305   0.684E-01    0.138E-01
DAV:  10    -0.551677337112E+03   -0.76648E-04   -0.11662E-03  9576   0.408E-01    0.101E-01
DAV:  11    -0.551677377744E+03   -0.40632E-04   -0.18402E-04  7335   0.208E-01    0.804E-02
DAV:  12    -0.551677460557E+03   -0.82813E-04   -0.24763E-04  7866   0.176E-01    0.300E-02
DAV:  13    -0.551677465597E+03   -0.50398E-05   -0.61221E-05  5031   0.117E-01
   1 F= -.55167747E+03 E0= -.55167747E+03  d E =-.367668E-25

The lowest states of the two searches for K3MgZnSnF9, in the potential:
group  atoms  Å³/atom  meV/atom
Cm        30    15.26       0.0
P1        30    15.26       0.0
P1        30    15.26       0.0
Cm        30    15.25       0.0
P1        30    15.24       0.0
P1        30    15.26       0.0
P1        30    15.23       0.1
P1        30    15.23       0.1
P1        30    15.25       0.1
P1        30    15.22       0.1
Cm        15    15.27       0.1
P1        30    15.20       0.1

The lowest of them:
P1; a 4.061, b 8.124, c 14.173, α 81.6, β 81.9, γ 90.0
K 0.036 0.635 0.684
K 0.172 0.709 0.408
K 0.901 0.566 0.958
K 0.036 0.137 0.684
K 0.172 0.204 0.408
K 0.900 0.067 0.959
Mg 0.465 0.850 0.828
Mg 0.605 0.922 0.544
Zn 0.464 0.349 0.829
Zn 0.607 0.423 0.540
Sn 0.313 0.771 0.136
Sn 0.312 0.271 0.138
F 0.534 0.885 0.687
F 0.965 0.850 0.828
F 0.465 0.603 0.828
F 0.674 0.958 0.404
F 0.104 0.921 0.547
F 0.604 0.675 0.546
F 0.393 0.813 0.973
F 0.838 0.784 0.085
F 0.338 0.534 0.086
F 0.535 0.386 0.686
F 0.965 0.349 0.829
F 0.465 0.096 0.828
F 0.677 0.458 0.399
F 0.105 0.422 0.545
F 0.604 0.167 0.546
F 0.392 0.312 0.976
F 0.837 0.284 0.087
F 0.337 0.034 0.086
K has 8 or 12 F at 2.69–2.89 Å; Mg has 6 F at 1.93–2.03 Å; Zn has 6 F at 1.95–2.06 Å; Sn has 5 F at 2.15–2.25 Å.

The lowest states of the two searches for K5Mg2ZnSn2F15, in the potential:
group  atoms  Å³/atom  meV/atom
Pm        50    14.22       0.0
Pm        50    14.22       0.0
Pm        50    14.23       0.7
Pm        50    14.26       0.8
Pm        50    14.27       0.8
Pm        50    14.22       0.9
P1        50    14.23       1.4
P1        50    14.23       1.4
Pm        50    14.28       1.9
P1        50    14.23       2.2
Cm        25    14.33       2.3
P1        50    14.30       5.0

The lowest of them:
Pm; a 5.685, b 4.155, c 30.158, α 90.0, β 93.5, γ 90.0
K 1b 0.920 0.500 0.316
K 1b 0.438 0.500 0.222
K 1b 0.907 0.500 0.131
K 1b 0.379 0.500 0.040
K 1a 0.012 0.000 0.444
K 1a 0.120 0.000 0.810
K 1a 0.547 0.000 0.721
K 1a 0.019 0.000 0.629
K 1a 0.490 0.000 0.538
K 1b 0.911 0.500 0.948
Mg 1a 0.407 0.000 0.130
Mg 1a 0.877 0.000 0.039
Mg 1b 0.517 0.500 0.628
Mg 1b 0.989 0.500 0.537
Zn 1a 0.938 0.000 0.223
Zn 1b 0.046 0.500 0.721
Sn 1a 0.437 0.000 0.330
Sn 1b 0.495 0.500 0.431
Sn 1b 0.627 0.500 0.831
Sn 1a 0.390 0.000 0.932
F 1b 0.820 0.500 0.404
F 1a 0.637 0.000 0.084
F 1b 0.223 0.500 0.492
F 1a 0.703 0.000 0.269
F 1a 0.181 0.000 0.178
F 1b 0.722 0.500 0.490
F 1a 0.674 0.000 0.175
F 1a 0.137 0.000 0.086
F 1b 0.389 0.500 0.310
F 1a 0.212 0.000 0.271
F 1a 0.545 0.000 0.452
F 1b 0.407 0.500 0.130
F 1b 0.876 0.500 0.039
F 1a 0.111 0.000 0.357
F 1b 0.941 0.500 0.223
F 1a 0.720 0.000 0.908
F 1b 0.753 0.500 0.583
F 1a 0.113 0.000 0.994
F 1b 0.808 0.500 0.770
F 1b 0.283 0.500 0.674
F 1a 0.611 0.000 0.992
F 1b 0.776 0.500 0.675
F 1b 0.252 0.500 0.583
F 1b 0.973 0.500 0.856
F 1b 0.309 0.500 0.767
F 1b 0.440 0.500 0.952
F 1a 0.520 0.000 0.629
F 1a 0.987 0.000 0.537
F 1a 0.650 0.000 0.809
F 1a 0.042 0.000 0.721
K has 9 to 12 F at 2.60–3.05 Å; Mg has 6 F at 1.96–2.08 Å; Zn has 6 F at 1.97–2.08 Å; Sn has 4 or 5 F at 2.06–2.47 Å.

The lowest states of the two searches for K4MgZnSn2F12, in the potential:
group  atoms  Å³/atom  meV/atom
Pmn21     40    14.70       0.0
Cm        20    14.70       0.2
Pm        40    14.72       2.3
Pm        40    14.71       2.4
P1        40    14.74       4.1
Cm        20    14.74       4.1
Cm        20    14.74       4.1
P1        40    14.73       4.1
P1        40    14.73       4.2
P1        40    14.84       9.6
P1        40    14.94       9.6
P1        40    14.84      10.5

The lowest of them:
Pmn21; a 4.216, b 5.727, c 24.358, α 90.0, β 90.0, γ 90.0
K 2a 0.000 0.269 0.817
K 2a 0.000 0.720 0.933
K 2a 0.500 0.778 0.544
K 2a 0.500 0.223 0.661
Mg 2a 0.000 0.278 0.546
Zn 2a 0.500 0.220 0.932
Sn 2a 0.000 0.734 0.675
Sn 2a 0.500 0.758 0.800
F 2a 0.500 0.469 0.991
F 2a 0.500 0.465 0.875
F 2a 0.000 0.217 0.932
F 2a 0.000 0.529 0.603
F 2a 0.500 0.962 0.987
F 2a 0.500 0.279 0.546
F 2a 0.000 0.402 0.709
F 2a 0.000 0.030 0.601
F 2a 0.500 0.692 0.651
F 2a 0.500 0.959 0.873
F 2a 0.500 0.091 0.768
F 2a 0.000 0.799 0.824
K has 10 or 12 F at 2.62–3.08 Å; Mg has 6 F at 1.95–2.11 Å; Zn has 6 F at 1.97–2.11 Å; Sn has 4 F at 2.07–2.20 Å.

The lowest states of the two searches for K6Mg2ZnSn3F18, in the potential:
group  atoms  Å³/atom  meV/atom
P1        60    15.80       0.0
P1        30    15.93       1.4
P1        60    15.93       2.0
P1        60    15.66       2.2
P1        60    15.89       2.4
P1        60    15.86       2.5
P1        60    15.32      12.9
P1        60    15.84      13.0
P1        60    15.33      13.0
P1        60    15.29      13.0
P1        60    15.30      13.1
P1        60    15.35      13.3

The lowest of them:
P1; a 5.681, b 11.495, c 15.026, α 79.0, β 79.9, γ 89.8
K 0.338 0.751 0.648
K 0.722 0.734 0.868
K 0.524 0.641 0.187
K 0.402 0.561 0.444
K 0.016 0.883 0.190
K 0.901 0.800 0.452
K 0.321 0.298 0.644
K 0.681 0.216 0.875
K 0.520 0.122 0.188
K 0.388 0.068 0.446
K 0.018 0.362 0.185
K 0.902 0.320 0.448
Mg 0.577 0.922 0.053
Mg 0.961 0.595 0.314
Mg 0.083 0.147 0.051
Mg 0.952 0.093 0.326
Zn 0.456 0.842 0.327
Zn 0.459 0.345 0.317
Sn 0.100 0.671 0.027
Sn 0.837 0.504 0.662
Sn 0.272 0.994 0.855
Sn 0.591 0.413 0.025
Sn 0.775 0.003 0.644
Sn 0.200 0.481 0.850
F 0.802 0.793 0.040
F 0.714 0.717 0.319
F 0.967 0.388 0.769
F 0.572 0.977 0.916
F 0.534 0.879 0.189
F 0.393 0.797 0.462
F 0.821 0.530 0.075
F 0.706 0.969 0.330
F 0.899 0.555 0.447
F 0.320 0.530 0.083
F 0.200 0.969 0.326
F 0.560 0.896 0.762
F 0.015 0.611 0.772
F 0.015 0.653 0.173
F 0.461 0.988 0.603
F 0.332 0.798 0.058
F 0.206 0.718 0.317
F 0.204 0.523 0.611
F 0.840 0.268 0.042
F 0.866 0.839 0.617
F 0.460 0.121 0.757
F 0.453 0.616 0.801
F 0.535 0.357 0.171
F 0.396 0.319 0.454
F 0.832 0.032 0.052
F 0.718 0.473 0.306
F 0.707 0.218 0.322
F 0.323 0.031 0.070
F 0.213 0.474 0.305
F 0.453 0.392 0.773
F 0.186 0.147 0.914
F 0.003 0.124 0.190
F 0.838 0.343 0.617
F 0.321 0.271 0.052
F 0.204 0.219 0.319
F 0.896 0.067 0.463
K has 4 to 12 F at 2.46–3.10 Å; Mg has 6 F at 1.92–2.06 Å; Zn has 6 F at 1.97–2.13 Å; Sn has 3 to 5 F at 2.01–2.38 Å.

The lowest states of the two searches for K6Mg2ZnSn2F16, in the potential:
group  atoms  Å³/atom  meV/atom
P1        54    15.67       0.0
P1        54    15.67       0.0
P1        54    15.66       0.1
P1        54    15.69       0.8
P1        54    15.70       0.9
P1        54    15.86       1.1
P1        54    15.95       3.8
P1        54    15.95       3.9
P1        54    15.96       4.2
P1        54    15.96       4.3
P1        54    15.88       4.4
P1        54    15.78       5.2

The lowest of them:
P1; a 5.606, b 5.610, c 27.014, α 85.1, β 88.7, γ 89.6
K 0.111 0.770 0.431
K 0.084 0.162 0.673
K 0.642 0.390 0.144
K 0.626 0.329 0.287
K 0.101 0.967 0.904
K 0.100 0.229 0.531
K 0.611 0.270 0.432
K 0.586 0.672 0.676
K 0.145 0.886 0.145
K 0.126 0.829 0.288
K 0.580 0.435 0.913
K 0.600 0.729 0.532
Mg 0.118 0.299 0.361
Mg 0.134 0.360 0.213
Mg 0.618 0.799 0.361
Mg 0.634 0.859 0.214
Zn 0.092 0.699 0.603
Zn 0.592 0.200 0.604
Sn 0.119 0.484 0.781
Sn 0.097 0.361 0.011
Sn 0.627 0.042 0.806
Sn 0.647 0.936 0.042
F 0.100 0.730 0.528
F 0.100 0.523 0.938
F 0.369 0.549 0.360
F 0.438 0.655 0.771
F 0.840 0.260 0.845
F 0.844 0.449 0.604
F 0.869 0.549 0.361
F 0.341 0.450 0.604
F 0.882 0.108 0.214
F 0.125 0.328 0.287
F 0.084 0.673 0.680
F 0.111 0.269 0.435
F 0.882 0.611 0.215
F 0.999 0.002 0.059
F 0.140 0.395 0.142
F 0.828 0.151 0.978
F 0.600 0.232 0.528
F 0.010 0.770 0.818
F 0.868 0.049 0.361
F 0.337 0.280 0.836
F 0.562 0.872 0.874
F 0.342 0.949 0.603
F 0.368 0.049 0.361
F 0.842 0.949 0.603
F 0.386 0.610 0.215
F 0.626 0.831 0.288
F 0.584 0.171 0.678
F 0.610 0.768 0.435
F 0.385 0.108 0.214
F 0.325 0.129 0.979
F 0.637 0.886 0.136
F 0.566 0.270 0.057
K has 7 to 12 F at 2.51–3.06 Å; Mg has 6 F at 1.92–2.08 Å; Zn has 6 F at 1.97–2.06 Å; Sn has 3 or 4 F at 2.00–2.36 Å.

The lowest states of the two searches for K4Mg2ZnSn2F14, in the potential:
group  atoms  Å³/atom  meV/atom
P1        46    14.68       0.0
P1        46    14.68       0.5
P1        23    14.65       0.5
P1        46    14.65       0.8
P1        46    14.66       0.9
P1        46    14.65       1.0
P1        23    15.07       8.8
P1        46    15.40      10.5
P1        23    15.41      11.1
P1        23    16.16      12.2
P1        23    14.82      13.3
P1        23    15.46      15.0

The lowest of them:
P1; a 7.906, b 8.007, c 10.953, α 82.5, β 79.4, γ 90.0
K 0.575 0.100 0.604
K 0.881 0.935 0.345
K 0.974 0.493 0.998
K 0.871 0.429 0.368
K 0.067 0.127 0.606
K 0.383 0.935 0.348
K 0.470 0.493 0.006
K 0.380 0.427 0.369
Mg 0.670 0.711 0.188
Mg 0.675 0.212 0.176
Mg 0.171 0.711 0.189
Mg 0.173 0.214 0.179
Zn 0.764 0.298 0.799
Zn 0.265 0.298 0.798
Sn 0.924 0.937 0.945
Sn 0.545 0.642 0.665
Sn 0.411 0.963 0.948
Sn 0.053 0.673 0.628
F 0.882 0.854 0.581
F 0.628 0.171 0.364
F 0.697 0.544 0.792
F 0.673 0.463 0.183
F 0.628 0.686 0.367
F 0.801 0.327 0.613
F 0.800 0.046 0.802
F 0.678 0.963 0.173
F 0.924 0.220 0.179
F 0.512 0.834 0.779
F 0.513 0.242 0.809
F 0.925 0.709 0.179
F 0.725 0.267 0.988
F 0.725 0.747 0.000
F 0.251 0.852 0.583
F 0.127 0.178 0.364
F 0.331 0.542 0.795
F 0.172 0.465 0.184
F 0.121 0.686 0.373
F 0.329 0.319 0.613
F 0.243 0.041 0.820
F 0.180 0.964 0.175
F 0.424 0.219 0.180
F 0.006 0.767 0.808
F 0.017 0.329 0.800
F 0.422 0.707 0.185
F 0.226 0.263 0.991
F 0.233 0.750 0.001
K has 6 to 11 F at 2.57–3.11 Å; Mg has 6 F at 1.92–2.02 Å; Zn has 6 F at 1.98–2.05 Å; Sn has 3 F at 2.06–2.25 Å.
